# Phonons of S3 in DFT: Cs3ReS3F

Calculated with VASP (r²SCAN+rVV10) and phonopy.

## The displacements

| Run | Atom | Displacement (Å) | Energy above the undisplaced cell (meV) | Restoring force over displacement (eV/Å²) | Electronic steps |
| --- | --- | --- | --- | --- | --- |
| 1 | F 1 | 0.0178 0.0090 −0.0000 | 0.28 | 1.226 | 14 |
| 2 | F 1 | −0.0113 0.0074 −0.0147 | 0.41 | 2.103 | 13 |
| 3 | F 1 | −0.0032 0.0140 0.0139 | 0.41 | 1.875 | 15 |
| 4 | F 3 | 0.0178 0.0090 −0.0000 | 0.48 | 2.419 | 15 |
| 5 | F 3 | −0.0113 0.0074 −0.0147 | 0.25 | 1.325 | 16 |
| 6 | F 3 | −0.0032 0.0140 0.0139 | 0.41 | 2.077 | 15 |
| 7 | S 5 | 0.0178 0.0090 −0.0000 | 1.78 | 8.630 | 15 |
| 8 | S 5 | −0.0113 0.0074 −0.0147 | 0.65 | 3.312 | 13 |
| 9 | S 5 | −0.0032 0.0140 0.0139 | 2.14 | 11.200 | 14 |
| 10 | S 7 | 0.0178 0.0090 −0.0000 | 2.13 | 10.609 | 15 |
| 11 | S 7 | −0.0113 0.0074 −0.0147 | 3.28 | 15.929 | 15 |
| 12 | S 7 | −0.0032 0.0140 0.0139 | 0.63 | 3.061 | 14 |
| 13 | S 9 | 0.0178 0.0090 −0.0000 | 2.78 | 13.325 | 13 |
| 14 | S 9 | −0.0113 0.0074 −0.0147 | 0.62 | 3.087 | 14 |
| 15 | S 9 | −0.0032 0.0140 0.0139 | 1.05 | 5.322 | 15 |
| 16 | S 11 | 0.0178 0.0090 −0.0000 | 3.34 | 17.090 | 15 |
| 17 | S 11 | −0.0113 0.0074 −0.0147 | 2.28 | 11.321 | 15 |
| 18 | S 11 | −0.0032 0.0140 0.0139 | 0.79 | 4.423 | 16 |
| 19 | S 13 | 0.0178 0.0090 −0.0000 | 0.43 | 2.004 | 13 |
| 20 | S 13 | −0.0113 0.0074 −0.0147 | 3.13 | 16.114 | 14 |
| 21 | S 13 | −0.0032 0.0140 0.0139 | 1.18 | 5.944 | 13 |
| 22 | S 15 | 0.0178 0.0090 −0.0000 | 0.77 | 3.573 | 14 |
| 23 | S 15 | −0.0113 0.0074 −0.0147 | 1.89 | 9.788 | 13 |
| 24 | S 15 | −0.0032 0.0140 0.0139 | 2.91 | 14.185 | 14 |
| 25 | Cs 17 | 0.0178 0.0090 −0.0000 | 0.63 | 3.165 | 14 |
| 26 | Cs 17 | −0.0113 0.0074 −0.0147 | 0.61 | 2.889 | 16 |
| 27 | Cs 17 | −0.0032 0.0140 0.0139 | 0.51 | 2.651 | 14 |
| 28 | Cs 19 | 0.0178 0.0090 −0.0000 | 0.40 | 2.298 | 15 |
| 29 | Cs 19 | −0.0113 0.0074 −0.0147 | 0.40 | 2.238 | 16 |
| 30 | Cs 19 | −0.0032 0.0140 0.0139 | 0.40 | 1.577 | 14 |
| 31 | Cs 21 | 0.0178 0.0090 −0.0000 | 0.25 | 1.479 | 14 |
| 32 | Cs 21 | −0.0113 0.0074 −0.0147 | 0.49 | 2.421 | 15 |
| 33 | Cs 21 | −0.0032 0.0140 0.0139 | 0.50 | 2.388 | 16 |
| 34 | Cs 23 | 0.0178 0.0090 −0.0000 | 0.21 | 1.228 | 16 |
| 35 | Cs 23 | −0.0113 0.0074 −0.0147 | 0.41 | 1.864 | 16 |
| 36 | Cs 23 | −0.0032 0.0140 0.0139 | 0.49 | 2.484 | 13 |
| 37 | Cs 25 | 0.0178 0.0090 −0.0000 | 0.62 | 3.056 | 14 |
| 38 | Cs 25 | −0.0113 0.0074 −0.0147 | 0.37 | 1.836 | 15 |
| 39 | Cs 25 | −0.0032 0.0140 0.0139 | 0.50 | 2.565 | 15 |
| 40 | Cs 27 | 0.0178 0.0090 −0.0000 | 0.50 | 2.135 | 12 |
| 41 | Cs 27 | −0.0113 0.0074 −0.0147 | 0.29 | 1.875 | 14 |
| 42 | Cs 27 | −0.0032 0.0140 0.0139 | 0.43 | 1.968 | 16 |
| 43 | Re 29 | 0.0178 0.0090 −0.0000 | 6.68 | 33.450 | 12 |
| 44 | Re 29 | −0.0113 0.0074 −0.0147 | 7.01 | 34.563 | 14 |
| 45 | Re 29 | −0.0032 0.0140 0.0139 | 6.86 | 33.767 | 13 |
| 46 | Re 31 | 0.0178 0.0090 −0.0000 | 6.42 | 32.793 | 14 |
| 47 | Re 31 | −0.0113 0.0074 −0.0147 | 7.05 | 35.028 | 15 |
| 48 | Re 31 | −0.0032 0.0140 0.0139 | 6.27 | 31.830 | 15 |
| 49 | F 1 | −0.0178 −0.0090 0.0000 | 0.24 | 1.316 | 13 |
| 50 | F 1 | 0.0113 −0.0074 0.0147 | 0.43 | 2.141 | 16 |
| 51 | F 1 | 0.0032 −0.0140 −0.0139 | 0.34 | 1.921 | 16 |
| 52 | F 3 | −0.0178 −0.0090 0.0000 | 0.48 | 2.387 | 14 |
| 53 | F 3 | 0.0113 −0.0074 0.0147 | 0.29 | 1.360 | 13 |
| 54 | F 3 | 0.0032 −0.0140 −0.0139 | 0.44 | 2.059 | 13 |
| 55 | S 5 | −0.0178 −0.0090 0.0000 | 1.70 | 8.823 | 16 |
| 56 | S 5 | 0.0113 −0.0074 0.0147 | 0.68 | 3.368 | 15 |
| 57 | S 5 | 0.0032 −0.0140 −0.0139 | 2.25 | 10.678 | 13 |
| 58 | S 7 | −0.0178 −0.0090 0.0000 | 2.03 | 10.221 | 14 |
| 59 | S 7 | 0.0113 −0.0074 0.0147 | 3.32 | 17.077 | 13 |
| 60 | S 7 | 0.0032 −0.0140 −0.0139 | 0.59 | 3.023 | 14 |
| 61 | S 9 | −0.0178 −0.0090 0.0000 | 2.70 | 14.116 | 13 |
| 62 | S 9 | 0.0113 −0.0074 0.0147 | 0.61 | 3.072 | 15 |
| 63 | S 9 | 0.0032 −0.0140 −0.0139 | 1.08 | 5.334 | 15 |
| 64 | S 11 | −0.0178 −0.0090 0.0000 | 3.25 | 15.888 | 13 |
| 65 | S 11 | 0.0113 −0.0074 0.0147 | 2.34 | 11.799 | 15 |
| 66 | S 11 | 0.0032 −0.0140 −0.0139 | 0.97 | 4.388 | 14 |
| 67 | S 13 | −0.0178 −0.0090 0.0000 | 0.37 | 1.979 | 15 |
| 68 | S 13 | 0.0113 −0.0074 0.0147 | 3.11 | 15.074 | 14 |
| 69 | S 13 | 0.0032 −0.0140 −0.0139 | 1.18 | 5.845 | 15 |
| 70 | S 15 | −0.0178 −0.0090 0.0000 | 0.66 | 3.541 | 14 |
| 71 | S 15 | 0.0113 −0.0074 0.0147 | 1.95 | 9.491 | 14 |
| 72 | S 15 | 0.0032 −0.0140 −0.0139 | 2.95 | 15.170 | 13 |
| 73 | Cs 17 | −0.0178 −0.0090 0.0000 | 0.65 | 3.233 | 16 |
| 74 | Cs 17 | 0.0113 −0.0074 0.0147 | 0.54 | 2.850 | 14 |
| 75 | Cs 17 | 0.0032 −0.0140 −0.0139 | 0.56 | 2.630 | 16 |
| 76 | Cs 19 | −0.0178 −0.0090 0.0000 | 0.53 | 2.360 | 12 |
| 77 | Cs 19 | 0.0113 −0.0074 0.0147 | 0.49 | 2.217 | 14 |
| 78 | Cs 19 | 0.0032 −0.0140 −0.0139 | 0.22 | 1.499 | 15 |
| 79 | Cs 21 | −0.0178 −0.0090 0.0000 | 0.35 | 1.492 | 15 |
| 80 | Cs 21 | 0.0113 −0.0074 0.0147 | 0.48 | 2.433 | 15 |
| 81 | Cs 21 | 0.0032 −0.0140 −0.0139 | 0.45 | 2.357 | 13 |
| 82 | Cs 23 | −0.0178 −0.0090 0.0000 | 0.29 | 1.270 | 16 |
| 83 | Cs 23 | 0.0113 −0.0074 0.0147 | 0.34 | 1.882 | 13 |
| 84 | Cs 23 | 0.0032 −0.0140 −0.0139 | 0.50 | 2.443 | 15 |
| 85 | Cs 25 | −0.0178 −0.0090 0.0000 | 0.60 | 2.985 | 16 |
| 86 | Cs 25 | 0.0113 −0.0074 0.0147 | 0.35 | 1.793 | 14 |
| 87 | Cs 25 | 0.0032 −0.0140 −0.0139 | 0.54 | 2.632 | 15 |
| 88 | Cs 27 | −0.0178 −0.0090 0.0000 | 0.34 | 2.078 | 14 |
| 89 | Cs 27 | 0.0113 −0.0074 0.0147 | 0.47 | 1.909 | 13 |
| 90 | Cs 27 | 0.0032 −0.0140 −0.0139 | 0.37 | 2.019 | 15 |
| 91 | Re 29 | −0.0178 −0.0090 0.0000 | 6.65 | 33.241 | 14 |
| 92 | Re 29 | 0.0113 −0.0074 0.0147 | 6.65 | 33.726 | 15 |
| 93 | Re 29 | 0.0032 −0.0140 −0.0139 | 6.59 | 33.488 | 13 |
| 94 | Re 31 | −0.0178 −0.0090 0.0000 | 6.86 | 33.620 | 14 |
| 95 | Re 31 | 0.0113 −0.0074 0.0147 | 7.06 | 35.509 | 14 |
| 96 | Re 31 | 0.0032 −0.0140 −0.0139 | 6.47 | 31.862 | 14 |

## The run that the report quotes

```
DAV:   8    -0.684014466291E+03   -0.45861E-03   -0.51465E-03  3840   0.299E-01    0.355E-01
DAV:   9    -0.684013982407E+03    0.48388E-03   -0.11924E-03  3276   0.157E-01    0.371E-01
DAV:  10    -0.684013891675E+03    0.90732E-04   -0.44589E-04  3520   0.863E-02    0.152E-01
DAV:  11    -0.684013903258E+03   -0.11584E-04   -0.11321E-04  3536   0.487E-02    0.781E-02
DAV:  12    -0.684013893948E+03    0.93100E-05   -0.29347E-05  3136   0.241E-02    0.897E-02
DAV:  13    -0.684013892963E+03    0.98587E-06   -0.13776E-05  3028   0.123E-02    0.301E-02
DAV:  14    -0.684013892745E+03    0.21714E-06   -0.20053E-06  2312   0.767E-03
   1 F= -.68401389E+03 E0= -.68401389E+03  d E =-.411272E-41
```

```
  FREE ENERGIE OF THE ION-ELECTRON SYSTEM (eV)
  ---------------------------------------------------
  free  energy   TOTEN  =      -684.01389275 eV

  energy  without entropy=     -684.01389275  energy(sigma->0) =     -684.01389275
 POSITION                                       TOTAL-FORCE (eV/Angst)
 -----------------------------------------------------------------------------------
     -2.90492      5.91941     -4.99601        -0.002308     -0.001167     -0.000714
      3.12113      9.86605      2.81227        -0.001267     -0.001882     -0.002124
      3.12113      5.92051      2.81227        -0.000112      0.000590     -0.002312
     -4.68678      9.86715      2.81850        -0.000688      0.001060      0.005089
      0.97695     10.13802     -1.64770        -0.001916      0.001121      0.002168
      0.97695      2.24474     -1.64770        -0.175012      0.012143      0.094277
     -2.65273      5.64364     -1.31064         0.000138      0.002708      0.000308
      3.37332      9.59028      6.49764        -0.000683     -0.001289      0.001153
     -6.83096      9.59518     -1.64147        -0.005418     -0.003481      0.003093
      0.97695      5.64854     -1.64770        -0.017977     -0.027089      0.015909
      5.15518      6.19628     -1.31687        -0.301126     -0.066925     -0.123009
     -2.65273     10.14291     -1.31064         0.000018      0.003921      0.002210
     -0.48276     10.00902      1.70770        -0.002111      0.001634     -0.002019
     -0.48276      2.11574      1.70770        -0.045445     -0.022952      0.016080
     -0.48276     13.67083      1.70770        -0.002281     -0.001558     -0.000880
     -0.48276      5.77755      1.70770        -0.003194     -0.010880     -0.015511
     -0.97590      3.94664     -4.23787         0.005179     -0.000034      0.002553
      5.05015      7.89328      3.57041         0.000412     -0.000265      0.002837
     -0.91842      7.89327     -3.61179         0.002610      0.000856     -0.007115
     -2.70028      7.89327      4.20272         0.008821     -0.002161     -0.008381
     -5.39492     11.83992      0.60618        -0.000450      0.004996     -0.005139
      2.41299      7.89328      0.59995         0.000530      0.002837      0.002376
      3.34529      3.94664      0.64325        -0.007183     -0.007471      0.002361
     -4.46261      7.89328      0.64948         0.001806     -0.000028      0.000675
     -4.58593      7.89327     -3.74437        -0.000118      0.000425      0.000228
      1.44011     11.83991      4.06391        -0.005701     -0.004944      0.000850
      3.06547      7.89328     -3.65578        -0.007194      0.002691     -0.008416
      1.28361      7.89328      4.15873        -0.006384      0.001821     -0.000382
     -0.73968      5.11580     -0.37262        -0.062000     -0.167787      0.003773
     -0.73968     13.00908     -0.37262         0.008129     -0.008210      0.000390
     -0.75753      2.76846     -0.37260         0.617814      0.284987      0.018069
     -0.73968     10.67076     -0.37262         0.003113      0.006335      0.001603
 -----------------------------------------------------------------------------------
    total drift:                               -0.002467      0.001834      0.002166
```

## Frequencies at the wave vectors that the supercell holds, in THz

(0.500, 0.500, 0.500): 0.76 0.92 1.14 1.15 1.34 1.41 1.48 1.55 1.60 1.70 1.73 1.81 1.83 1.91 2.03 2.04 2.09 2.16 2.32 2.33 2.67 2.84 2.86 3.17 3.46 3.87 3.99 4.08 4.41 4.62 4.81 4.93 5.02 5.25 5.35 5.48 5.55 5.61 5.77 6.09 6.19 7.86 12.98 13.09 13.27 13.32 13.43 13.67

Further known sources of error: the phonons' missing dipole–dipole term.
